# Searches of neighbouring compositions: CaAlSClO

DFT here is VASP in r²SCAN+rVV10. “The potential” is a learned interatomic potential.

The lowest of them:
P1; a 6.186, b 6.425, c 6.693, α 82.3, β 73.9, γ 89.0
Ca 0.197 0.547 0.123
Ca 0.811 0.082 0.870
Al 0.197 0.968 0.325
Al 0.532 0.242 0.530
Al 0.708 0.781 0.487
S 0.600 0.485 0.714
S 0.178 0.244 0.497
S 0.523 0.811 0.229
Cl 0.057 0.735 0.801
Cl 0.221 0.145 0.001
Cl 0.738 0.340 0.201
O 0.990 0.787 0.339
O 0.647 0.008 0.612
Ca has 7 S/Cl/O at 2.33–3.22 Å; Al has 4 S/Cl/O at 1.72–2.31 Å.

The lowest states of the two searches for Ca2Al3S2Cl3O3, in the potential:
group  atoms  Å³/atom  meV/atom
P1        26    19.83       0.0
Pc        26    19.11       1.0
P1        13    18.50       4.2
P1        13    18.50       4.2
P1        26    20.25       6.5
P1        52    19.84       8.8
P1        26    19.71      10.5
P1        26    19.88      10.7
P1        13    19.80      10.8
Pc        26    19.27      11.8
P1        26    19.03      13.4
P1        13    18.70      13.4

The lowest of them:
P1; a 7.598, b 8.973, c 9.125, α 64.7, β 68.1, γ 73.2
Ca 0.040 0.124 0.141
Ca 0.616 0.019 0.970
Ca 0.263 0.870 0.726
Ca 0.015 0.402 0.624
Al 0.175 0.510 0.037
Al 0.894 0.102 0.567
Al 0.330 0.205 0.378
Al 0.705 0.928 0.445
Al 0.414 0.660 0.130
Al 0.815 0.733 0.825
S 0.345 0.254 0.109
S 0.378 0.439 0.375
S 0.114 0.577 0.792
S 0.700 0.685 0.656
Cl 0.673 0.296 0.642
Cl 0.299 0.848 0.261
Cl 0.907 0.465 0.234
Cl 0.832 0.871 0.208
Cl 0.807 0.275 0.951
Cl 0.291 0.093 0.839
O 0.106 0.167 0.530
O 0.470 0.018 0.463
O 0.275 0.674 0.008
O 0.628 0.734 0.006
O 0.861 0.053 0.417
O 0.875 0.933 0.759
Ca has 6 to 8 S/Cl/O at 2.27–3.22 Å; Al has 4 S/Cl/O at 1.71–2.28 Å.

The lowest states of the two searches for Ca3Al2S2Cl2O3, in the potential:
group  atoms  Å³/atom  meV/atom
P1        24    17.83       0.0
P1        24    17.82       0.0
P1        48    18.67       1.9
P1        48    18.75       3.5
P1        24    18.14       5.3
P1        48    19.35       6.1
P1        24    18.62       7.5
P1        24    18.62       7.5
Cm        36    18.42      18.3
P1        24    18.83      18.6
Cm        36    19.08      18.7
Cm        36    18.51      19.5

The lowest of them:
P1; a 8.005, b 8.106, c 8.305, α 110.5, β 106.2, γ 109.0
Ca 0.673 0.449 0.443
Ca 0.965 0.178 0.449
Ca 0.920 0.410 0.156
Ca 0.231 0.126 0.883
Ca 0.599 0.872 0.710
Ca 0.369 0.747 0.090
Al 0.175 0.687 0.665
Al 0.315 0.020 0.506
Al 0.476 0.486 0.773
Al 0.936 0.774 0.934
S 0.595 0.091 0.489
S 0.949 0.070 0.055
S 0.574 0.504 0.057
S 0.074 0.780 0.214
Cl 0.355 0.534 0.354
Cl 0.870 0.865 0.549
Cl 0.565 0.113 0.097
Cl 0.049 0.371 0.855
O 0.973 0.472 0.463
O 0.694 0.600 0.747
O 0.374 0.649 0.774
O 0.302 0.903 0.648
O 0.287 0.235 0.603
O 0.117 0.788 0.854
Ca has 6 to 8 S/Cl/O at 2.30–3.27 Å; Al has 4 S/O at 1.74–2.26 Å.

The lowest of them:
Pc; a 5.811, b 11.295, c 7.030, α 90.0, β 90.3, γ 90.0
Ca 2a 0.799 0.006 0.447
Ca 2a 0.814 0.679 0.434
Ca 2a 0.085 0.360 0.460
Al 2a 0.402 0.143 0.722
Al 2a 0.403 0.145 0.174
S 2a 0.024 0.157 0.699
S 2a 0.530 0.242 0.451
S 2a 0.026 0.169 0.194
Cl 2a 0.268 0.577 0.377
Cl 2a 0.787 0.494 0.186
O 2a 0.517 0.001 0.198
O 2a 0.523 0.818 0.448
Ca has 6 to 8 S/Cl/O at 2.31–3.19 Å; Al has 4 S/O at 1.76–2.35 Å.

The lowest states of the two searches for Ca3Al3S2Cl3O4, in the potential:
group  atoms  Å³/atom  meV/atom
P1        60    18.65       0.0
P1        30    19.04       0.4
P1        15    19.53       4.8
P1        30    18.72       5.3
P1        30    18.80       5.4
P1        30    18.76       8.3
P1        30    19.18       9.2
P1        30    18.82      14.3
P1        30    19.43      15.1
P1        60    19.47      15.2
P1        30    18.20      15.9
P1        30    18.46      16.3

The lowest of them:
P1; a 10.329, b 10.604, c 11.198, α 65.9, β 88.3, γ 88.1
Ca 0.438 0.314 0.204
Ca 0.147 0.688 0.187
Ca 0.469 0.244 0.875
Ca 0.189 0.586 0.871
Ca 0.147 0.327 0.548
Ca 0.378 0.670 0.507
Ca 0.852 0.341 0.174
Ca 0.649 0.757 0.158
Ca 0.991 0.234 0.889
Ca 0.690 0.661 0.800
Ca 0.659 0.353 0.533
Ca 0.888 0.686 0.484
Al 0.214 0.043 0.871
Al 0.201 0.137 0.122
Al 0.368 0.999 0.485
Al 0.028 0.993 0.733
Al 0.470 0.988 0.217
Al 0.119 0.973 0.439
Al 0.742 0.041 0.815
Al 0.735 0.114 0.066
Al 0.871 0.962 0.562
Al 0.496 0.032 0.741
Al 0.954 0.978 0.253
Al 0.620 0.983 0.497
S 0.245 0.184 0.399
S 0.097 0.344 0.054
S 0.139 0.835 0.898
S 0.380 0.798 0.229
S 0.756 0.157 0.432
S 0.637 0.321 0.026
S 0.605 0.859 0.892
S 0.910 0.802 0.208
Cl 0.332 0.563 0.084
Cl 0.006 0.439 0.318
Cl 0.417 0.695 0.744
Cl 0.246 0.403 0.757
Cl 0.138 0.617 0.459
Cl 0.401 0.407 0.491
Cl 0.836 0.618 0.015
Cl 0.629 0.464 0.261
Cl 0.960 0.650 0.728
Cl 0.600 0.465 0.710
Cl 0.643 0.671 0.424
Cl 0.897 0.385 0.628
O 0.117 0.022 0.262
O 0.372 0.140 0.135
O 0.368 0.089 0.810
O 0.165 0.089 0.995
O 0.261 0.871 0.499
O 0.098 0.136 0.746
O 0.042 0.990 0.580
O 0.948 0.913 0.430
O 0.617 0.990 0.136
O 0.867 0.123 0.155
O 0.859 0.992 0.724
O 0.802 0.106 0.921
O 0.730 0.852 0.589
O 0.617 0.155 0.721
O 0.485 0.006 0.595
O 0.502 0.987 0.380
Ca has 5 to 7 S/Cl/O at 2.33–3.20 Å; Al has 4 or 5 S/O at 1.71–2.50 Å.

The lowest states of the two searches for Ca3Al3S4Cl3O2, in the potential:
group  atoms  Å³/atom  meV/atom
P1        30    22.86       0.0
P1        30    23.20       1.0
P-1       30    22.66       3.7
P1        30    22.58       4.3
P1        30    23.18       6.2
P1        30    23.25       6.5
P1        30    23.24       8.9
P1        30    22.47       9.0
P1        30    21.55       9.2
P1        30    23.08      11.0
P1        30    22.99      11.4
P1        15    20.72      11.9

The lowest of them:
P1; a 8.208, b 8.710, c 10.368, α 73.1, β 83.6, γ 75.5
Ca 0.120 0.460 0.209
Ca 0.408 0.641 0.826
Ca 0.353 0.962 0.168
Ca 0.591 0.079 0.792
Ca 0.742 0.192 0.190
Ca 0.992 0.471 0.818
Al 0.993 0.251 0.529
Al 0.383 0.228 0.479
Al 0.236 0.537 0.488
Al 0.630 0.465 0.515
Al 0.631 0.889 0.552
Al 0.990 0.820 0.570
S 0.818 0.390 0.353
S 0.139 0.996 0.573
S 0.486 0.708 0.542
S 0.223 0.693 0.280
S 0.802 0.316 0.690
S 0.829 0.898 0.391
S 0.409 0.210 0.269
S 0.785 0.792 0.739
Cl 0.061 0.216 0.086
Cl 0.352 0.913 0.917
Cl 0.676 0.470 0.981
Cl 0.349 0.342 0.830
Cl 0.676 0.987 0.056
Cl 0.100 0.646 0.956
O 0.167 0.348 0.492
O 0.506 0.064 0.590
O 0.446 0.400 0.508
O 0.108 0.615 0.611
Ca has 5 to 7 S/Cl/O at 2.33–3.02 Å; Al has 4 S/O at 1.72–2.29 Å.
